# A search for the first reaction for F1-1: V3Sn5ClO12

Its self-consistent runs, the preliminary ones and those for corrections included. Energies and band edges depend on the cutoff and k-points, and different programs and functionals share no zero
| Program | Functional | Cutoff (eV) | Cell | Å³/atom | k-points | Energy (eV) | Pressure (GPa) | Largest force (eV/Å) |
| --- | --- | --- | --- | --- | --- | --- | --- | --- |
| VASP | r2scan+rvv10 (spin) | 500 | Sn4Cl8 | 27.847 | 8 | −157.57298 |  | 0.0579 |
| VASP | r2scan+rvv10 | 600 | Sn4Cl8 | 26.210 | 6 | −157.63225 | 0.088 | 0.0108 |
| VASP | r2scan+rvv10 | 600 | Sn4Cl8 | 26.210 | 20 | −157.66749 | 0.078 | 0.0360 |
| VASP | r2scan+rvv10 (spin) | 500 | Sn2O4 | 12.091 | 15 | −83.33456 |  | 0.0493 |
| VASP | r2scan+rvv10 | 600 | Sn2O4 | 12.022 | 12 | −83.33614 | −0.017 | 0.0026 |
| VASP | r2scan+rvv10 | 600 | Sn2O4 | 12.022 | 42 | −83.34061 | 0.068 | 0.0047 |
| VASP | r2scan+rvv10 (spin) | 500 | V6O10 | 10.182 | 12 | −196.06986 |  | 0.2201 |
| VASP | r2scan+rvv10 (spin) | 600 | V6O10 | 10.033 | 21 | −196.24395 | 0.038 | 0.0096 |
| VASP | r2scan+rvv10 | 500 | V6O10 | 10.033 | 31 | −192.45354 |  | 0.8273 |
| VASP | r2scan+rvv10 (spin) | 500 | V6O10 | 10.033 | 31 | −196.14934 |  | 0.0194 |
| VASP | r2scan+rvv10 (spin) | 500 | V6O10 | 10.033 | 31 | −195.53276 |  | 0.4488 |
| VASP | r2scan+rvv10 (spin) | 500 | V6O10 | 10.033 | 31 | −195.33160 |  | 0.2623 |
| VASP | r2scan+rvv10 (spin) | 500 | V6O10 | 10.033 | 31 | −195.69936 |  | 0.7804 |
| VASP | r2scan+rvv10 (spin) | 500 | V12O20 | 10.033 | 31 | −391.61152 |  | 0.6933 |
| VASP | r2scan+rvv10 (spin) | 500 | V6O10 | 10.033 | 39 | −196.15126 |  | 0.0219 |
| VASP | r2scan+rvv10 (spin) | 500 | V12O20 | 10.033 | 18 | −391.33540 |  | 0.1558 |
| VASP | r2scan+rvv10 (spin) | 600 | V12O20 | 10.061 | 10 | −392.02494 | −0.029 | 0.0279 |
| VASP | r2scan+rvv10 (spin) | 600 | V12O20 | 10.061 | 82 | −392.02478 | −0.009 | 0.0290 |
| VASP | r2scan+rvv10 (spin) | 600 | V6O10 | 10.033 | 93 | −196.24256 | 0.086 | 0.0223 |
| VASP | r2scan+rvv10 | 600 | O1H2 | 650.000 | 1 | −15.06425 | −0.002 | 0.0013 |
| VASP | r2scan+rvv10 | 600 | O1H2 | 650.000 | 1 | −15.06427 | −0.002 | 0.0012 |
| VASP | r2scan+rvv10 (spin) | 500 | H24O12 | 7.553 | 6 | −189.25167 |  | 0.1471 |
| VASP | r2scan+rvv10 | 600 | H24O12 | 7.623 | 6 | −189.36414 | 0.038 | 0.0126 |
| VASP | r2scan+rvv10 | 600 | H24O12 | 7.623 | 16 | −189.36403 | −0.232 | 0.0126 |
| VASP | r2scan+rvv10 (spin) | 500 | H24O12 | 7.799 | 6 | −189.14530 |  | 0.1302 |
| VASP | r2scan+rvv10 | 600 | H24O12 | 7.701 | 6 | −189.29032 | 0.011 | 0.0062 |
| VASP | r2scan+rvv10 | 600 | H24O12 | 7.701 | 18 | −189.29003 | −0.193 | 0.0065 |
| VASP | r2scan+rvv10 (spin) | 500 | H8O4 | 6.227 | 12 | −63.04217 |  | 0.1829 |
| VASP | r2scan+rvv10 | 600 | H8O4 | 6.065 | 12 | −63.09342 | 0.128 | 0.0228 |
| VASP | r2scan+rvv10 | 600 | H8O4 | 6.065 | 40 | −63.09315 | −0.150 | 0.0230 |
| VASP | r2scan+rvv10 (spin) | 500 | V4H4O8 | 8.251 | 14 | −156.74922 |  | 0.3295 |
| VASP | r2scan+rvv10 (spin) | 600 | V4H4O8 | 8.093 | 26 | −156.95494 | 0.021 | 0.0045 |
| VASP | r2scan+rvv10 | 500 | V4H4O8 | 8.093 | 40 | −153.59396 |  | 2.1920 |
| VASP | r2scan+rvv10 (spin) | 500 | V4H4O8 | 8.093 | 40 | −156.88712 |  | 0.0566 |
| VASP | r2scan+rvv10 (spin) | 500 | V4H4O8 | 8.093 | 40 | −156.29927 |  | 1.0138 |
| VASP | r2scan+rvv10 (spin) | 500 | V4H4O8 | 8.093 | 40 | −156.47319 |  | 0.4962 |
| VASP | r2scan+rvv10 (spin) | 500 | V8H8O16 | 8.093 | 31 | −312.80791 |  | 0.6586 |
| VASP | r2scan+rvv10 (spin) | 500 | V4H4O8 | 8.093 | 42 | −156.88784 |  | 0.0555 |
| VASP | r2scan+rvv10 (spin) | 500 | V4H4O8 | 8.093 | 40 | −156.31540 |  | 0.7778 |
| VASP | r2scan+rvv10 (spin) | 500 | V8H8O16 | 8.093 | 22 | −313.74810 |  | 0.0588 |
| VASP | r2scan+rvv10 (spin) | 500 | V4H4O8 | 8.093 | 42 | −156.88708 |  | 0.0571 |
| VASP | r2scan+rvv10 (spin) | 600 | V4H4O8 | 8.122 | 15 | −156.63926 | 0.012 | 0.0145 |
| VASP | r2scan+rvv10 | 600 | V4H4O8 | 7.751 | 26 | −155.03040 | −0.002 | 0.0103 |
| VASP | r2scan+rvv10 (spin) | 600 | V4H4O8 | 8.093 | 113 | −156.95763 | −0.024 | 0.0135 |
| VASP | r2scan+rvv10 (spin) | 500 | Sn21H14Cl16O20 | 18.954 | 2 | −855.65947 |  | 0.2970 |
| VASP | r2scan+rvv10 | 600 | Sn21H14Cl16O20 | 17.601 | 2 | −856.35827 | −0.040 | 0.0340 |
| VASP | r2scan+rvv10 | 600 | Sn21H14Cl16O20 | 17.601 | 5 | −856.36269 | −0.077 | 0.0339 |
| VASP | r2scan+rvv10 (spin) | 500 | Sn12O24 | 12.013 | 6 | −499.65001 |  | 0.0407 |
| VASP | r2scan+rvv10 | 600 | Sn12O24 | 11.934 | 6 | −499.66321 | 0.078 | 0.0116 |
| VASP | r2scan+rvv10 | 600 | Sn12O24 | 11.934 | 18 | −499.67825 | 0.030 | 0.0098 |
| VASP | r2scan+rvv10 (spin) | 500 | V3H2O6 | 8.952 | 16 | −113.98268 |  | 0.1849 |
| VASP | r2scan+rvv10 (spin) | 600 | V3H2O6 | 8.856 | 28 | −114.05844 | 0.042 | 0.0024 |
| VASP | r2scan+rvv10 | 500 | V3H2O6 | 8.856 | 46 | −111.74943 |  | 0.4336 |
| VASP | r2scan+rvv10 (spin) | 500 | V3H2O6 | 8.856 | 46 | −114.00539 |  | 0.0592 |
| VASP | r2scan+rvv10 (spin) | 500 | V3H2O6 | 8.856 | 46 | −113.61624 |  | 0.5898 |
| VASP | r2scan+rvv10 (spin) | 500 | V6H4O12 | 8.856 | 25 | −227.66631 |  | 0.2764 |
| VASP | r2scan+rvv10 (spin) | 500 | V3H2O6 | 8.856 | 50 | −114.00379 |  | 0.0598 |
| VASP | r2scan+rvv10 (spin) | 500 | V3H2O6 | 8.856 | 46 | −113.76578 |  | 0.4346 |
| VASP | r2scan+rvv10 (spin) | 500 | V6H4O12 | 8.856 | 51 | −227.56640 |  | 0.4417 |
| VASP | r2scan+rvv10 (spin) | 500 | V3H2O6 | 8.856 | 61 | −114.00333 |  | 0.0604 |
| VASP | r2scan+rvv10 (spin) | 500 | V6H4O12 | 8.856 | 42 | −227.57079 |  | 0.4153 |
| VASP | r2scan+rvv10 (spin) | 500 | V3H2O6 | 8.856 | 51 | −114.00303 |  | 0.0596 |
| VASP | r2scan+rvv10 (spin) | 500 | V6H4O12 | 8.856 | 25 | −227.44581 |  | 0.2063 |
| VASP | r2scan+rvv10 (spin) | 500 | V3H2O6 | 8.856 | 50 | −114.00386 |  | 0.0594 |
| VASP | r2scan+rvv10 (spin) | 600 | V3H2O6 | 8.856 | 152 | −114.05829 | 0.019 | 0.0077 |
| VASP | r2scan+rvv10 (spin) | 500 | V4O6 | 10.055 | 17 | −124.83839 |  | 0.1043 |
| VASP | r2scan+rvv10 (spin) | 600 | V4O6 | 9.929 | 23 | −124.89389 | 0.062 | 0.0099 |
| VASP | r2scan+rvv10 | 500 | V4O6 | 9.929 | 40 | −122.35836 |  | 0.6744 |
| VASP | r2scan+rvv10 (spin) | 500 | V4O6 | 9.929 | 40 | −124.84104 |  | 0.0138 |
| VASP | r2scan+rvv10 (spin) | 500 | V4O6 | 9.929 | 40 | −124.65085 |  | 0.2941 |
| VASP | r2scan+rvv10 (spin) | 500 | V4O6 | 9.929 | 40 | −124.71621 |  | 0.3290 |
| VASP | r2scan+rvv10 (spin) | 500 | V4O6 | 9.929 | 40 | −124.72509 |  | 0.3484 |
| VASP | r2scan+rvv10 (spin) | 500 | V8O12 | 9.929 | 26 | −249.75423 |  | 0.2967 |
| VASP | r2scan+rvv10 (spin) | 500 | V4O6 | 9.929 | 44 | −124.84131 |  | 0.0165 |
| VASP | r2scan+rvv10 (spin) | 500 | V8O12 | 9.929 | 26 | −249.70000 |  | 0.3802 |
| VASP | r2scan+rvv10 (spin) | 500 | V8O12 | 9.929 | 26 | −249.47621 |  | 0.4850 |
| VASP | r2scan+rvv10 (spin) | 600 | V8O12 | 9.792 | 14 | −249.95290 | 0.009 | 0.0131 |
| VASP | r2scan+rvv10 (spin) | 600 | V8O12 | 9.826 | 14 | −249.88004 | 0.149 | 0.0253 |
| VASP | r2scan+rvv10 (spin) | 600 | V8O12 | 9.792 | 73 | −249.95339 | −0.009 | 0.0189 |
| VASP | r2scan+rvv10 (spin) | 600 | V8O12 | 9.826 | 73 | −249.87248 | 0.065 | 0.0398 |
